# A search for the voltage window for S69: Be2VBr8

Its self-consistent runs, the preliminary ones and those for corrections included. Energies and band edges depend on the cutoff and k-points, and different programs and functionals share no zero
| Program | Functional | Cutoff (eV) | Cell | Å³/atom | k-points | Energy (eV) | Pressure (GPa) | Largest force (eV/Å) |
| --- | --- | --- | --- | --- | --- | --- | --- | --- |
| VASP | r2scan+rvv10 (spin) | 500 | Be2Br4 | 28.500 | 11 | −67.76746 |  | 0.0658 |
| VASP | r2scan+rvv10 | 600 | Be2Br4 | 26.728 | 6 | −67.77879 | −0.026 | 0.0016 |
| VASP | r2scan+rvv10 | 600 | Be2Br4 | 26.728 | 30 | −67.79640 | −0.082 | 0.0155 |
| VASP | r2scan+rvv10 (spin) | 500 | V2Br6 | 29.752 | 5 | −119.15554 |  | 0.1974 |
| VASP | r2scan+rvv10 (spin) | 600 | V2Br6 | 27.795 | 5 | −119.16826 | −0.021 | 0.0040 |
| VASP | r2scan+rvv10 (spin) | 600 | V2Br6 | 27.795 | 24 | −119.03781 | −0.106 | 0.2297 |
| VASP | r2scan+rvv10 | 500 | V2Br6 | 27.795 | 14 | −116.55772 |  | 0.1797 |
| VASP | r2scan+rvv10 (spin) | 500 | V2Br6 | 27.795 | 14 | −119.00488 |  | 0.2319 |
| VASP | r2scan+rvv10 (spin) | 500 | V2Br6 | 27.795 | 14 | −118.85414 |  | 0.1923 |
| VASP | r2scan+rvv10 (spin) | 500 | V4Br12 | 27.795 | 8 | −237.96611 |  | 0.2260 |
| VASP | r2scan+rvv10 (spin) | 500 | V4Br12 | 27.795 | 8 | −237.71246 |  | 0.1921 |
| VASP | r2scan+rvv10 (spin) | 500 | V4Br12 | 27.795 | 20 | −238.54354 |  | 0.3694 |
| VASP | r2scan+rvv10 (spin) | 500 | V4Br12 | 27.795 | 20 | −238.08506 |  | 0.2170 |
| VASP | r2scan+rvv10 (spin) | 600 | V4Br12 | 27.405 | 10 | −238.75613 | −0.022 | 0.0035 |
| VASP | r2scan+rvv10 (spin) | 600 | V4Br12 | 27.405 | 26 | −238.75949 | 0.015 | 0.0049 |
| VASP | r2scan+rvv10 (spin) | 500 | V1Br4 | 30.481 | 14 | −72.63949 |  | 0.0452 |
| VASP | r2scan+rvv10 (spin) | 600 | V1Br4 | 27.547 | 14 | −72.73721 | 0.029 | 0.0104 |
| VASP | r2scan+rvv10 (spin) | 600 | V1Br4 | 27.614 | 14 | −72.73727 | −0.002 | 0.0013 |
| VASP | r2scan+rvv10 (spin) | 600 | V1Br4 | 27.614 | 64 | −72.73831 | 0.024 | 0.0016 |
| VASP | r2scan+rvv10 | 500 | V1Br4 | 27.614 | 21 | −72.11377 |  | 0.0756 |
| VASP | r2scan+rvv10 (spin) | 500 | V1Br4 | 27.614 | 21 | −72.72122 |  | 0.0040 |
| VASP | r2scan+rvv10 (spin) | 500 | V2Br8 | 27.614 | 14 | −145.42291 |  | 0.0527 |
| VASP | r2scan+rvv10 (spin) | 500 | V1Br4 | 27.614 | 25 | −72.72122 |  | 0.0051 |
| VASP | r2scan+rvv10 (spin) | 500 | V2Br8 | 27.614 | 12 | −145.43766 |  | 0.0090 |
| VASP | r2scan+rvv10 (spin) | 500 | V2Br8 | 27.614 | 14 | −145.42042 |  | 0.0480 |
| VASP | r2scan+rvv10 (spin) | 500 | V1Br4 | 27.614 | 26 | −72.72115 |  | 0.0061 |
| VASP | r2scan+rvv10 (spin) | 500 | V2Br8 | 27.614 | 15 | −145.44093 |  | 0.0054 |
| VASP | r2scan+rvv10 (spin) | 600 | V1Br4 | 27.614 | 46 | −72.73826 | 0.022 | 0.0016 |
| VASP | r2scan+rvv10 (spin) | 500 | V1Br4 | 30.481 | 30 | −72.64043 |  | 0.0454 |
| VASP | r2scan+rvv10 (spin) | 500 | V2Br8 | 30.481 | 18 | −145.29138 |  | 0.0532 |
| VASP | r2scan+rvv10 (spin) | 500 | V1Br4 | 30.481 | 35 | −72.64045 |  | 0.0459 |
| VASP | r2scan+rvv10 (spin) | 500 | Li8Be4Br16 | 23.088 | 5 | −300.65346 |  | 0.0584 |
| VASP | r2scan+rvv10 | 600 | Li8Be4Br16 | 22.586 | 4 | −300.67233 | −0.008 | 0.0098 |
| VASP | r2scan+rvv10 | 600 | Li8Be4Br16 | 22.586 | 12 | −300.72997 | −0.045 | 0.0093 |
